# Excerpts of the magnetic runs: TbPrHf2F14 (part 2 of 3)

These runs are our DFT code's, and start from VASP's structure. Unless another functional is named they are based on r²SCAN, with a Hubbard U where the polymorph has one.

The nominal charges in TbPrHf2F14 are Tb +3, Pr +3, Hf +4 and F -1.

Starting structure, polymorph S48, as r²SCAN+rVV10 relaxed it
atoms  volume (Å³ an atom)
36     12.790

Our DFT code, linear response in r²SCAN+U, polymorph S48, in a first state, with U in = Pr 4.0 eV, Tb 4.0 eV, cell repeated 2×1×1
Crystal: 72 atoms, lattice volume = 920.893 Å³
The response gave no U.

Mean energy of the shell's filled levels (eV), polymorph S48, and the U at which r²SCAN+U meets HSE06: U in + (HSE06 − at U in) / (at U in + 1 − at U in)
element  measured from                      HSE06  at U in  at U in + 1  U (eV)
Pr       the mean of the filled F p levels  3.615  2.274    1.755        1.41
Tb       the mean of the filled F p levels  0.016  -0.71    -1.257       2.67

Our DFT code, linear response in r²SCAN+U, polymorph S48, in the lowest state of the search below, with U in = Pr 1.41 eV, Tb 2.67 eV, cell repeated 2×1×1
Crystal: 72 atoms, lattice volume = 920.893 Å³
The response gave no U.

U by element, polymorph S48. The U used comes from the state before the last search, as the mean over that element's sites, and the last column is how far it moves when recalculated in that search's lowest state
element  U used (eV)  from              change (eV)
Pr       1.41         matched to HSE06  no usable value
Tb       2.67         matched to HSE06  no usable value

Occupation-matrix control in r²SCAN+U, polymorph S48, Pr with 2 electrons: 37 of 37 starts converged (its two orbital bases give 37 distinct high-spin fillings), and the lowest 10 are listed.
  
start                         above lowest (eV an ion)  gap (eV)  moments (μB)
↑ z3 y(3x2-y2), ↓ none        0.0000                    2.35      Pr +1.91,+1.91 Tb +5.90,+5.90
↑ x3 xyz, ↓ none              0.0000                    2.35      Pr +1.91,+1.91 Tb +5.90,+5.90
↑ z3 x(x2-3y2), ↓ none        0.0000                    2.35      Pr +1.91,+1.91 Tb +5.90,+5.90
↑ xyz x(x2-3y2), ↓ none       0.0000                    2.35      Pr +1.91,+1.91 Tb +5.90,+5.90
↑ yz2 z(x2-y2), ↓ none        0.0000                    2.35      Pr +1.91,+1.91 Tb +5.90,+5.90
↑ z(x2-y2) y(3x2-y2), ↓ none  0.0002                    2.35      Pr +1.91,+1.91 Tb +5.90,+5.90
↑ xyz y(3x2-y2), ↓ none       0.0013                    2.34      Pr +1.91,+1.91 Tb +5.90,+5.90
↑ z3 z(x2-y2), ↓ none         0.0013                    2.34      Pr +1.91,+1.91 Tb +5.90,+5.90
↑ y(z2-x2) z(x2-y2), ↓ none   0.0013                    2.34      Pr +1.91,+1.91 Tb +5.90,+5.90
↑ x(y2-z2) xyz, ↓ none        0.0013                    2.34      Pr +1.91,+1.91 Tb +5.90,+5.90

Occupation-matrix control in r²SCAN+U, polymorph S48, Tb with 8 electrons: 11 of 11 starts converged (its two orbital bases give 11 distinct high-spin fillings), and the lowest 10 are listed.
  
start                                                       above lowest (eV an ion)  gap (eV)  moments (μB)
↑ x3 y3 z3 x(y2-z2) y(z2-x2) z(x2-y2) xyz, ↓ z3             0.0000                    2.35      Pr +1.91,-1.91 Tb +5.90,+5.90
↑ z3 xz2 yz2 z(x2-y2) xyz x(x2-3y2) y(3x2-y2), ↓ x(x2-3y2)  0.0013                    2.34      Pr +1.91,-1.91 Tb +5.90,-5.90
↑ x3 y3 z3 x(y2-z2) y(z2-x2) z(x2-y2) xyz, ↓ x3             0.0016                    2.34      Pr -1.91,-1.91 Tb +5.90,+5.90
↑ x3 y3 z3 x(y2-z2) y(z2-x2) z(x2-y2) xyz, ↓ y(z2-x2)       0.0032                    2.36      Pr +1.91,+1.91 Tb +5.90,+5.90
↑ z3 xz2 yz2 z(x2-y2) xyz x(x2-3y2) y(3x2-y2), ↓ y(3x2-y2)  0.0035                    2.36      Pr +1.91,+1.91 Tb +5.90,+5.90
↑ x3 y3 z3 x(y2-z2) y(z2-x2) z(x2-y2) xyz, ↓ z(x2-y2)       0.0043                    2.36      Pr +1.91,+1.91 Tb +5.90,+5.90
↑ x3 y3 z3 x(y2-z2) y(z2-x2) z(x2-y2) xyz, ↓ y3             0.0080                    2.33      Pr +1.91,+1.91 Tb +5.90,+5.90
↑ z3 xz2 yz2 z(x2-y2) xyz x(x2-3y2) y(3x2-y2), ↓ xz2        0.0441                    2.31      Pr +1.91,+1.91 Tb +5.90,+5.90
↑ x3 y3 z3 x(y2-z2) y(z2-x2) z(x2-y2) xyz, ↓ x(y2-z2)       0.0452                    2.31      Pr +1.91,+1.91 Tb +5.90,+5.90
↑ x3 y3 z3 x(y2-z2) y(z2-x2) z(x2-y2) xyz, ↓ xyz            0.1083                    2.23      Pr +1.91,+1.91 Tb +5.90,+5.90

U-ramping in r²SCAN+U, polymorph S48
share of U  E (eV)         gap (eV)
0           -119486.60926  0.383
0.1         -119486.5436   0.576
0.2         -119486.47557  0.775
0.4         -119486.34061  1.17
0.6         -119486.20966  1.56
0.8         -119486.08247  1.961
1           -119485.95915  2.342

The routes to the ground state at that U, polymorph S48. Each is named for its start, which the run is free to leave. The fillings tried have the nominal charge's count of electrons, or one within an electron of it. Where none of them beat the state that the search began with, an element's lowest filling is that state's
route                          E (eV)         gap (eV)  moments (μB)
lowest of all                  -119485.96164  2.354     Pr +1.91,-1.91 Tb +5.90,+5.90
each element's lowest filling  -119485.96147  2.34      Pr +1.91,+1.91 Tb +5.90,+5.90
Our code's search              -119485.95216  2.356     Pr +1.91,-1.91 Tb +5.90,+5.90
U-ramping                      -119485.95915  2.342     Pr -1.91,-1.91 Tb +5.90,+5.90

Unlike fillings after relaxation of the cell and atoms in r²SCAN+U+D4, polymorph S48. The spin orders are calculated on filling 1
state      atoms  volume (Å³ an atom)  space group  E (eV)         gap (eV)  moments (μB)
filling 1  36     13.261               P1           -119487.73784  2.383     Pr -1.91,+1.91 Tb +5.90,+5.90
filling 2  36     13.278               P1           -119487.73582  2.388     Pr -1.91,+1.91 Tb +5.90,+5.90
filling 3  36     13.253               P1           -119487.73777  2.382     Pr -1.91,-1.91 Tb -5.91,+5.90

The same in HSE06+D4, polymorph S48
state      E (eV)         gap (eV)  moments (μB)
filling 1  -119350.28843  4.969     Pr -1.91,+1.91 Tb +5.90,+5.90
filling 3  -119350.29397  4.962     Pr -1.91,-1.91 Tb -5.90,+5.90

The primitive cell to which the supercells and wavevectors below refer, and its spins, polymorph S48
a =   4.8715  -0.0104  -0.0043  (Å; length 4.871)
b =   2.0248   9.8847  -0.0117  (Å; length 10.090)
c =   2.1892   1.8354   9.9058  (Å; length 10.310)
element  fractional position   moment (μB)
Pr       0.9351 0.7807 0.2700  -1.91
Pr       0.1664 0.3570 0.2587  +1.91
Tb       0.1179 0.8488 0.7624  +5.91
Tb       0.9737 0.2806 0.7613  +5.90

Collinear spin orders in r²SCAN+U, polymorph S48, with the occupation matrices held (which in tests changed such energies by up to about a third): the lowest 14 of 33, each against parallel spins in its own supercell (rows of the matrix on the primitive cell)
supercell    spins     above parallel (meV a primitive cell)  gap (eV)
100/020/001  ududdudu  -0.014                                 2.38
100/011/002  uduududd  -0.013                                 2.38
100/010/001  uddu      -0.012                                 2.38
100/011/002  udduduud  -0.010                                 2.38
100/010/001  udud      -0.008                                 2.38
100/011/002  udddduuu  -0.006                                 2.38
100/010/001  uddd      -0.005                                 2.38
100/010/001  uduu      -0.005                                 2.38
100/010/001  uuud      -0.001                                 2.38
100/011/002  uududdud  -0.000                                 2.38
101/010/002  uduuuddd  0.004                                  2.38
100/011/002  uudddduu  0.004                                  2.38
100/010/001  uudd      0.006                                  2.38
100/011/002  uuuddddu  0.006                                  2.38

The order that is called the lowest from here on, polymorph S48
uddu in 100/010/001
It lies 0.002 meV a primitive cell above ududdudu in 100/020/001, and is taken because a near-tie goes to the earlier supercell in a fixed list, and to parallel spins.

Heisenberg fit, E = −Σ J s·s′ over pairs of unit spins within 7.0 Å, polymorph S48: 33 orders, rms energy 0.039 meV, rms miss of an order that is left out 0.002 meV
pair   distance (Å)  pairs a cell  J (meV)  error (meV)
Pr–Pr  4.22–4.22     1             -0.006   0.000
Pr–Pr  4.87–4.87     2             0.011    0.000
Pr–Pr  6.11–6.11     1             0.000    0.000
Pr–Pr  6.25–6.25     2             0.001    0.000
Pr–Pr  6.63–6.63     1             -0.000   0.000
Pr–Tb  4.98–5.04     2             0.001    0.000
Pr–Tb  5.54–5.64     2             0.000    0.000
Pr–Tb  5.83–5.86     2             -0.000   0.000
Pr–Tb  6.32–6.34     2             0.000    0.000
Pr–Tb  6.44–6.46     2             0.002    0.000
Pr–Tb  6.95–6.97     3             -0.001   0.000
Tb–Tb  4.27–4.27     1             -0.000   0.000
Tb–Tb  4.87–4.87     2             0.003    0.000
Tb–Tb  5.91–5.91     1             -0.002   0.000
Tb–Tb  6.36–6.38     2             0.000    0.000
Tb–Tb  6.60–6.60     1             -0.001   0.000

Our DFT code, HSE06, polymorph S48, the lowest order, run in supercell 100/010/001
Crystal: 36 atoms, lattice volume = 477.386 Å³
Magnetization: 4.0000 μB (184.0000 up, 180.0000 down)
Absolute magnetization: 16.1296 μB (∫|ρ↑−ρ↓|, with the PAW one-centre terms)
E sigma→0 (E₀):  -119346.703279 eV

Our DFT code, HSE06, polymorph S48, a rival (uuuu in 100/010/001), run in supercell 100/010/001
Crystal: 36 atoms, lattice volume = 477.386 Å³
Magnetization: 16.0000 μB (190.0000 up, 174.0000 down)
Absolute magnetization: 16.1296 μB (∫|ρ↑−ρ↓|, with the PAW one-centre terms)
E sigma→0 (E₀):  -119346.703275 eV

That rival above the lowest order, polymorph S48. It is the closest among the orders that fit one supercell with the lowest, kept their moments before the hybrid and differ from it in the fitted pairs' alignments. The hybrid's difference is rounded to a hundredth of a meV
functional  meV a primitive cell
r²SCAN+U    0.012
HSE06       0.000
other orders that lie below that rival in r²SCAN+U and weren't run in HSE06: 9, the nearest within 0.001 meV of the lowest
in the hybrid's run of the lowest order, some moments turned over or changed size, so its difference can't be relied on to rank these two orders

No Monte Carlo for polymorph S48, as the fit doesn't determine the couplings: the orders' rms energy is under a tenth of a meV
range of the orders' energies, a spin, over k_B (K): 0.224

The lowest order after its own relaxation in r²SCAN+U+D4, polymorph S48
state         atoms  volume (Å³ an atom)  space group  E (eV)         gap (eV)  moments (μB)
lowest order  36     13.261               P1           -119487.73783  2.382     Pr +1.91,-1.91 Tb -5.90,+5.90



Our DFT code, the run with spin–orbit coupling, polymorph S48. Fully relativistic potentials give this energy a zero of its own.
  R²SCAN+U gives a shell that isn't half full too little orbital moment, in an f shell by several times, so its orbital and total
  moments here are unreliable
Magnetization: |M| = 0.0027 μB,  M = (+0.0001, -0.0002, +0.0027) μB
E sigma→0 (E₀):  -119312.966677 eV
--- Hubbard shell moments (per corrected site; Tr N in electrons; μ in μ_B) ---
  shell 0 (Pr): Tr N=2.1892  μ_S=(+1.9551, +0.0002, +0.0009)  μ_L=(-0.4119, -0.0089, -0.0189)  μ=(+1.5432, -0.0087, -0.0180)
  shell 1 (Pr): Tr N=2.1817  μ_S=(-1.9525, -0.0003, +0.0016)  μ_L=(+0.3979, +0.0095, -0.0337)  μ=(-1.5547, +0.0092, -0.0322)
  shell 2 (Tb): Tr N=8.0164  μ_S=(-5.8658, +0.0000, +0.0002)  μ_L=(-0.4035, +0.0015, +0.0023)  μ=(-6.2694, +0.0015, +0.0025)
  shell 3 (Tb): Tr N=8.0173  μ_S=(+5.8652, -0.0000, +0.0000)  μ_L=(+0.3999, -0.0017, +0.0016)  μ=(+6.2651, -0.0017, +0.0016)

Our DFT code, high-frequency dielectric tensor by linear response in HSE06, polymorph S48, and the hybrid's share of exact exchange
  2.390   -0.004   -0.018
 -0.004    2.433   -0.036
 -0.018   -0.036    2.440
3 / trace = 3 / 7.264 = 0.413

On the structure relaxed in r2SCAN+EpsX+D4, polymorph S48 (36 atoms, P1, 13.065 Å³ an atom). The gaps are between the points of a coarse k-mesh, and so are upper limits
method and order                E (eV)         gap (eV)  net moment (μB)  moments (μB)
r2SCAN+EpsX+D4, lowest order    -119432.0477   9.406     0.0              Pr +1.92,-1.92 Tb -5.93,+5.93
r2SCAN+EpsX+D4, parallel spins  -119432.04769  9.404     16.0             Pr +1.92,+1.92 Tb +5.93,+5.93
HSE06+D4, lowest order          -119350.21883  4.975     0.0              Pr +1.90,-1.90 Tb -5.90,+5.90

The lowest order's own cell after that relaxation, and its moments over 0.3 μB, polymorph S48
a =   4.8358  -0.0111  -0.0043  (Å; length 4.836)
b =   2.0084   9.8524  -0.0192  (Å; length 10.055)
c =   2.1728   1.8215   9.8620  (Å; length 10.261)
element  fractional position   moment (μB)
Pr       0.9358 0.7810 0.2696  +1.92
Pr       0.1659 0.3568 0.2590  -1.92
Tb       0.1185 0.8485 0.7627  -5.93
Tb       0.9721 0.2812 0.7614  +5.93

Starting structure, polymorph S19 (state S20), from a relaxation in r²SCAN+rVV10 that was later run again
atoms  volume (Å³ an atom)
36     15.690

Our DFT code, linear response in r²SCAN+U, polymorph S19, in a first state, with U in = Pr 4.0 eV, Tb 4.0 eV, cell repeated 2×1×1
Crystal: 72 atoms, lattice volume = 1129.659 Å³
Pr (atom 28 and its equivalents): n₀ = 2.1409, χ₀ = -0.0353 eV⁻¹, χ = -0.0336 eV⁻¹, U = 1.436 eV
Pr (atom 29 and its equivalents): n₀ = 2.1409, χ₀ = -0.0353 eV⁻¹, χ = -0.0336 eV⁻¹, U = 1.436 eV
Tb (atom 30 and its equivalents): n₀ = 8.0103, χ₀ = -0.0138 eV⁻¹, χ = -0.0136 eV⁻¹, U = 1.132 eV
Tb (atom 31 and its equivalents): n₀ = 8.0103, χ₀ = -0.0138 eV⁻¹, χ = -0.0136 eV⁻¹, U = 1.132 eV

Mean energy of the shell's filled levels (eV), polymorph S19, and the U at which r²SCAN+U meets HSE06: U in + (HSE06 − at U in) / (at U in + 1 − at U in)
element  measured from                      HSE06  at U in  at U in + 1  U (eV)
Pr       the mean of the filled F p levels  3.889  2.545    2.033        1.37
Tb       the mean of the filled F p levels  0.253  -0.475   -1.022       2.67

Our DFT code, linear response in r²SCAN+U, polymorph S19, in the lowest state of an earlier search, with U in = Pr 1.37 eV, Tb 2.67 eV, cell repeated 2×1×1
Crystal: 72 atoms, lattice volume = 1129.659 Å³
Pr (atom 28 and its equivalents): n₀ = 2.1839, χ₀ = -0.0502 eV⁻¹, χ = -0.0457 eV⁻¹, U = 1.971 eV
Tb (atom 30 and its equivalents): n₀ = 8.0163, χ₀ = -0.0164 eV⁻¹, χ = -0.0162 eV⁻¹, U = 0.870 eV

Mean energy of the shell's filled levels (eV), polymorph S19, and the U at which r²SCAN+U meets HSE06: U in + (HSE06 − at U in) / (at U in + 1 − at U in)
element  measured from                      HSE06  at U in  at U in + 1  U (eV)
Tb       the mean of the filled F p levels  0.26   0.264    -0.289       2.68

Our DFT code, linear response in r²SCAN+U, polymorph S19, in the lowest state of the search below, with U in = Pr 1.97 eV, Tb 2.68 eV, cell repeated 2×1×1
Crystal: 72 atoms, lattice volume = 1129.659 Å³
Pr (atom 28 and its equivalents): n₀ = 2.1732, χ₀ = -0.0462 eV⁻¹, χ = -0.0426 eV⁻¹, U = 1.835 eV
Tb (atom 30 and its equivalents): n₀ = 8.0162, χ₀ = -0.0164 eV⁻¹, χ = -0.0162 eV⁻¹, U = 0.871 eV

Mean energy of the shell's filled levels (eV), polymorph S19, and the U at which r²SCAN+U meets HSE06: U in + (HSE06 − at U in) / (at U in + 1 − at U in)
element  measured from                      HSE06  at U in  at U in + 1  U (eV)
Tb       the mean of the filled F p levels  0.26   0.259    -0.294       2.68

U by element, polymorph S19. The U used comes from the state before the last search, as the mean over that element's sites, and the last column is how far it moves when recalculated in that search's lowest state
element  U used (eV)  from              change (eV)
Pr       1.97         linear response   -0.14
Tb       2.68         matched to HSE06  0.0

Occupation-matrix control in r²SCAN+U, polymorph S19, Pr with 2 electrons: 37 of 37 starts converged (its two orbital bases give 37 distinct high-spin fillings), and the lowest 10 are listed. Heights are counted from the state that the search began with, which lies below them all.
  
start                         above lowest (eV an ion)  gap (eV)  moments (μB)
↑ y(z2-x2) z(x2-y2), ↓ none   0.0002                    2.71      Pr +1.90,+1.90 Tb +5.89,+5.89
↑ z3 x(y2-z2), ↓ none         0.0002                    2.71      Pr +1.90,+1.90 Tb +5.89,+5.89
↑ z(x2-y2) y(3x2-y2), ↓ none  0.0002                    2.71      Pr +1.90,+1.90 Tb +5.89,+5.89
↑ xz2 xyz, ↓ none             0.0002                    2.71      Pr +1.90,+1.90 Tb +5.89,+5.89
↑ yz2 z(x2-y2), ↓ none        0.0003                    2.71      Pr +1.90,+1.90 Tb +5.89,+5.89
↑ xyz y(3x2-y2), ↓ none       0.0026                    2.70      Pr -1.90,-1.90 Tb +5.89,+5.89
↑ y3 xyz, ↓ none              0.0028                    2.71      Pr +1.90,+1.90 Tb +5.89,+5.89
↑ x3 y(z2-x2), ↓ none         0.0041                    2.72      Pr +1.90,+1.90 Tb +5.89,+5.89
↑ yz2 x(x2-3y2), ↓ none       0.0051                    2.73      Pr +1.90,+1.90 Tb +5.89,+5.89
↑ y3 y(z2-x2), ↓ none         0.0054                    2.72      Pr +1.90,+1.90 Tb +5.89,+5.89

Occupation-matrix control in r²SCAN+U, polymorph S19, Tb with 8 electrons: 11 of 11 starts converged (its two orbital bases give 11 distinct high-spin fillings), and the lowest 10 are listed. Heights are counted from the state that the search began with, which lies below them all.
  
start                                                       above lowest (eV an ion)  gap (eV)  moments (μB)
↑ z3 xz2 yz2 z(x2-y2) xyz x(x2-3y2) y(3x2-y2), ↓ x(x2-3y2)  0.0002                    2.71      Pr +1.90,+1.90 Tb +5.89,+5.89
↑ z3 xz2 yz2 z(x2-y2) xyz x(x2-3y2) y(3x2-y2), ↓ yz2        0.0017                    2.70      Pr +1.90,+1.90 Tb +5.89,+5.89
↑ x3 y3 z3 x(y2-z2) y(z2-x2) z(x2-y2) xyz, ↓ y(z2-x2)       0.0021                    2.71      Pr +1.90,+1.90 Tb +5.89,+5.89
↑ z3 xz2 yz2 z(x2-y2) xyz x(x2-3y2) y(3x2-y2), ↓ xz2        0.0053                    2.71      Pr -1.90,-1.90 Tb +5.89,+5.89
↑ x3 y3 z3 x(y2-z2) y(z2-x2) z(x2-y2) xyz, ↓ x(y2-z2)       0.0575                    2.63      Pr +1.90,+1.90 Tb +5.89,+5.89
↑ x3 y3 z3 x(y2-z2) y(z2-x2) z(x2-y2) xyz, ↓ z(x2-y2)       0.0957                    2.59      Pr +1.90,+1.90 Tb +5.89,+5.89
↑ x3 y3 z3 x(y2-z2) y(z2-x2) z(x2-y2) xyz, ↓ xyz            0.1073                    2.57      Pr +1.90,+1.90 Tb +5.89,+5.89
↑ x3 y3 z3 x(y2-z2) y(z2-x2) z(x2-y2) xyz, ↓ z3             0.2077                    2.27      Pr +1.90,+1.90 Tb +5.89,+5.89
↑ x3 y3 z3 x(y2-z2) y(z2-x2) z(x2-y2) xyz, ↓ x3             0.2151                    2.27      Pr +1.90,+1.90 Tb +5.89,+5.89
↑ x3 y3 z3 x(y2-z2) y(z2-x2) z(x2-y2) xyz, ↓ y3             0.2274                    2.25      Pr +1.90,+1.90 Tb +5.89,+5.89

U-ramping in r²SCAN+U, polymorph S19
share of U  E (eV)         gap (eV)
0           -119485.57489  1.138
0.1         -119485.48861  1.355
0.2         -119485.40388  1.574
0.4         -119485.23968  2.007
0.6         -119485.08132  2.43
0.8         -119484.92848  2.816
1           -119484.78087  3.185

The routes to the ground state at that U, polymorph S19. Each is named for its start, which the run is free to leave. The fillings tried have the nominal charge's count of electrons, or one within an electron of it. Where none of them beat the state that the search began with, an element's lowest filling is that state's
route                          E (eV)         gap (eV)  moments (μB)
lowest of all                  -119485.94538  2.71      Pr -1.90,-1.90 Tb +5.89,+5.89
each element's lowest filling  -119485.94469  2.706     Pr +1.90,+1.90 Tb +5.89,+5.89
Our code's search              -119485.93481  2.715     Pr -1.90,-1.90 Tb +5.89,+5.89
U-ramping                      -119484.78087  3.185     Pr -0.00,-0.00 Tb +5.89,+5.89

Unlike fillings after relaxation of the cell and atoms in r²SCAN+U+D4, polymorph S19. The spin orders are calculated on filling 2
state      atoms  volume (Å³ an atom)  space group  E (eV)         gap (eV)  moments (μB)
filling 1  36     15.992               P2_1         -119487.4205   2.989     Pr +1.89,+1.89 Tb +5.89,+5.89
filling 2  36     16.07                P2_1         -119487.42726  3.03      Pr +1.89,+1.89 Tb +5.89,+5.89
filling 3  36     15.992               P2_1         -119487.42054  2.99      Pr +1.89,+1.89 Tb +5.89,+5.89

The primitive cell to which the supercells and wavevectors below refer, and its spins, polymorph S19
a =  -0.0002  -5.7732   0.0001  (Å; length 5.773)
b =  -9.2227  -0.0003   0.0009  (Å; length 9.223)
c =   3.3832   0.0002 -10.8658  (Å; length 11.380)
element  fractional position   moment (μB)
Pr       0.4370 0.0781 0.2650  +1.89
Pr       0.9371 0.9218 0.7355  +1.89
Tb       0.9370 0.4216 0.2349  +5.89
Tb       0.4370 0.5783 0.7657  +5.89

Collinear spin orders in r²SCAN+U, polymorph S19, with the occupation matrices held (which in tests changed such energies by up to about a third): the lowest 14 of 22, each against parallel spins in its own supercell (rows of the matrix on the primitive cell)
supercell    spins     above parallel (meV a primitive cell)  gap (eV)
100/010/001  uudd      -0.389                                 3.00
100/020/001  udduduud  -0.385                                 3.00
100/010/002  udduduud  -0.384                                 3.01
100/011/002  uudddduu  -0.383                                 3.01
100/010/001  uddu      -0.382                                 3.01
100/010/002  uudddduu  -0.381                                 3.01
100/011/002  udduduud  -0.380                                 3.01
100/020/001  uudddduu  -0.377                                 3.01
101/011/002  uuuuuddd  -0.220                                 3.01
100/010/001  uuud      -0.197                                 3.01
100/011/002  uduududd  -0.194                                 3.01
100/011/002  uuuddddu  -0.192                                 3.01
100/010/001  uduu      -0.191                                 3.01
101/010/002  uuuuuudd  -0.191                                 3.01

The order that is called the lowest from here on, polymorph S19
uudd in 100/010/001

Heisenberg fit, E = −Σ J s·s′ over pairs of unit spins within 7.0 Å, polymorph S19: 22 orders, rms energy 0.268 meV, rms miss of an order that is left out 0.009 meV
pair   distance (Å)  pairs a cell  J (meV)  error (meV)
Pr–Pr  5.77–5.77     2             0.001    0.001
Pr–Pr  6.45–6.45     2             0.000    0.001
Pr–Pr  6.61–6.61     2             0.000    0.001
Pr–Tb  4.37–4.37     4             -0.047   0.001
Pr–Tb  6.16–6.17     4             -0.000   0.001
Pr–Tb  6.62–6.62     4             -0.000   0.001
Tb–Tb  5.77–5.77     2             -0.000   0.001
Tb–Tb  6.46–6.46     2             -0.000   0.001
Tb–Tb  6.60–6.60     2             -0.000   0.001

Our DFT code, HSE06, polymorph S19, the lowest order, run in supercell 100/010/001
Crystal: 36 atoms, lattice volume = 578.527 Å³
Magnetization: -8.0000 μB (178.0000 up, 186.0000 down)
Absolute magnetization: 16.1161 μB (∫|ρ↑−ρ↓|, with the PAW one-centre terms)
E sigma→0 (E₀):  -119347.853169 eV

Our DFT code, HSE06, polymorph S19, a rival (uddu in 100/010/001), run in supercell 100/010/001
Crystal: 36 atoms, lattice volume = 578.527 Å³
Magnetization: 0.0000 μB (182.0000 up, 182.0000 down)
Absolute magnetization: 16.1164 μB (∫|ρ↑−ρ↓|, with the PAW one-centre terms)
E sigma→0 (E₀):  -119347.853170 eV

That rival above the lowest order, polymorph S19. It is the closest among the orders that fit one supercell with the lowest, kept their moments before the hybrid and differ from it in the fitted pairs' alignments. The hybrid's difference is rounded to a hundredth of a meV
functional  meV a primitive cell
r²SCAN+U    0.007
HSE06       -0.000
other orders that lie below that rival in r²SCAN+U and weren't run in HSE06: 3, the nearest within 0.004 meV of the lowest

Classical Monte Carlo on the fitted couplings, without anisotropy, polymorph S19. The order parameter m is the root of the spins' share in their strongest wavevector, and the other columns are the largest cell's. χ is from the net moment's mean square with nothing subtracted, so in a cell with a net moment it grows with the cell
T (K)   m, 384 spins  m, 1440 spins  m, 4480 spins  C (k_B a spin)  χ (μB/T a spin)  net moment / saturation  wavevector
0.0094  0.812         0.842          0.867          0.98            3.2e+05          0.444                    0 0 0
0.0125  0.641         0.752          0.736          1.27            1.73e+05         0.377                    0 0 0
0.0166  0.693         0.690          0.574          0.93            7.06e+04         0.276                    0 0 0
0.022   0.596         0.538          0.642          1.02            7.43e+04         0.327                    0 0 0
0.0292  0.546         0.439          0.467          1.18            9.4e+03          0.131                    0 0 0.125
0.0387  0.460         0.427          0.274          0.98            2.86e+03         0.081                    0 0 0.125
0.0514  0.426         0.350          0.257          0.86            698              0.045                    0 0.1 0
0.0682  0.399         0.276          0.192          0.95            322              0.036                    0 0.1 0

Peaks in that Monte Carlo, polymorph S19
spins  peak of m's variance (K)  maximum of smoothed C (K)  its height (k_B a spin)
384    0.02                      0.0144                     1.13
1440   0.02                      0.0272                     1.12
4480   0.03                      0.0292                     1.19
peak of m's variance for 8 sets of couplings drawn from the fit's errors, each cooled through half as many temperatures, 384 spins (K): 0.1, 0.06, 0.02, 0.12, 0.05, 0.09, 0.05, 0.1
their standard deviation (K): 0.03
m at the lowest temperature (0.0076 K), from the smallest cell to the largest: 0.829, 0.851, 0.862
the largest cell's strongest wavevector at the 20 temperatures below the peak: 0 0 0 at 18; 0 0 0.125 at 2
its highest m there: 0.867

The lowest order after its own relaxation in r²SCAN+U+D4, polymorph S19
state         atoms  volume (Å³ an atom)  space group  E (eV)         gap (eV)  moments (μB)
lowest order  36     16.07                P2_1         -119487.42766  3.008     Pr +1.89,+1.89 Tb -5.89,-5.89



Our DFT code, the run with spin–orbit coupling, polymorph S19. Fully relativistic potentials give this energy a zero of its own.
  R²SCAN+U gives a shell that isn't half full too little orbital moment, in an f shell by several times, so its orbital and total
  moments here are unreliable
Magnetization: |M| = 7.9505 μB,  M = (-7.9505, -0.0015, -0.0001) μB
E sigma→0 (E₀):  -119312.885663 eV
--- Hubbard shell moments (per corrected site; Tr N in electrons; μ in μ_B) ---
  shell 0 (Pr): Tr N=2.1737  μ_S=(+1.9502, -0.0005, -0.0016)  μ_L=(-0.4133, +0.0018, +0.0321)  μ=(+1.5369, +0.0013, +0.0305)
  shell 1 (Pr): Tr N=2.1696  μ_S=(+1.9460, -0.0010, +0.0015)  μ_L=(-0.3982, +0.0246, -0.0299)  μ=(+1.5478, +0.0235, -0.0284)
  shell 2 (Tb): Tr N=8.0142  μ_S=(-5.8663, -0.0004, -0.0000)  μ_L=(-0.4079, -0.0031, -0.0018)  μ=(-6.2742, -0.0035, -0.0018)
  shell 3 (Tb): Tr N=8.0142  μ_S=(-5.8663, +0.0004, -0.0000)  μ_L=(-0.4079, +0.0031, -0.0018)  μ=(-6.2743, +0.0035, -0.0018)

Our DFT code, high-frequency dielectric response in HSE06, polymorph S19
The run left the spins that it started with, so it sets no share of exact exchange, and the final method is HSE06+D4.

On the structure relaxed in HSE06+D4, polymorph S19 (36 atoms, P2_1, 16.243 Å³ an atom). The gaps are between the points of a coarse k-mesh, and so are upper limits
method and order          E (eV)         gap (eV)  net moment (μB)  moments (μB)
HSE06+D4, lowest order    -119350.76911  5.168     -8.0             Pr +1.89,+1.89 Tb -5.89,-5.89
HSE06+D4, parallel spins  -119350.74532  5.163     16.0             Pr +1.89,+1.89 Tb +5.89,+5.89

The lowest order's own cell after that relaxation, and its moments over 0.3 μB, polymorph S19
a =   0.0000  -5.8680  -0.0000  (Å; length 5.868)
b =  -9.1821   0.0001   0.0615  (Å; length 9.182)
c =   3.4396  -0.0001 -10.8758  (Å; length 11.407)
element  fractional position   moment (μB)
Pr       0.4375 0.0788 0.2668  +1.89
Pr       0.9375 0.9211 0.7337  +1.89
Tb       0.9385 0.4221 0.2331  -5.89
Tb       0.4385 0.5778 0.7674  -5.89

Starting structure, polymorph S51, as r²SCAN+rVV10 relaxed it
atoms  volume (Å³ an atom)
36     12.735

Our DFT code, linear response in r²SCAN+U, polymorph S51, in a first state, with U in = Pr 4.0 eV, Tb 4.0 eV, cell repeated 2×1×1
Crystal: 72 atoms, lattice volume = 916.889 Å³
Pr (atom 28 and its equivalents): n₀ = 2.1484, χ₀ = -0.0354 eV⁻¹, χ = -0.0337 eV⁻¹, U = 1.429 eV
Pr (atom 29 and its equivalents): n₀ = 2.1438, χ₀ = -0.0352 eV⁻¹, χ = -0.0335 eV⁻¹, U = 1.417 eV
Tb (atom 30 and its equivalents): n₀ = 8.0096, χ₀ = -0.0138 eV⁻¹, χ = -0.0136 eV⁻¹, U = 1.155 eV
Tb (atom 31 and its equivalents): n₀ = 8.0231, χ₀ = -0.0166 eV⁻¹, χ = -0.0163 eV⁻¹, U = 1.129 eV

Our DFT code, linear response in r²SCAN+U, polymorph S51, in the lowest state of an earlier search, with U in = Pr 4.0 eV, Tb 4.0 eV, cell repeated 2×1×1
Crystal: 72 atoms, lattice volume = 916.889 Å³
The response gave no U.

Mean energy of the shell's filled levels (eV), polymorph S51, and the U at which r²SCAN+U meets HSE06: U in + (HSE06 − at U in) / (at U in + 1 − at U in)
element  measured from                      HSE06   at U in  at U in + 1  U (eV)
Pr       the mean of the filled F p levels  3.685   2.343    1.827        1.4
Tb       the mean of the filled F p levels  -0.073  -0.793   -1.344       2.69

Our DFT code, linear response in r²SCAN+U, polymorph S51, in the lowest state of the search below, with U in = Pr 1.4 eV, Tb 2.69 eV, cell repeated 2×1×1
Crystal: 72 atoms, lattice volume = 916.889 Å³
The response gave no U.

Mean energy of the shell's filled levels (eV), polymorph S51, and the U at which r²SCAN+U meets HSE06: U in + (HSE06 − at U in) / (at U in + 1 − at U in)
element  measured from                      HSE06   at U in  at U in + 1  U (eV)
Pr       the mean of the filled F p levels  3.681   3.687    3.17         1.41
Tb       the mean of the filled F p levels  -0.073  -0.07    -0.625       2.69

U by element, polymorph S51. The U used comes from the state before the last search, as the mean over that element's sites, and the last column is how far it moves when recalculated in that search's lowest state
element  U used (eV)  from              change (eV)
Pr       1.4          matched to HSE06  0.01
Tb       2.69         matched to HSE06  0.0

Occupation-matrix control in r²SCAN+U, polymorph S51, Pr with 2 electrons: 37 of 37 starts converged, and the lowest 11 end within 1 meV an ion of each other.
  
above lowest (eV an ion)  gap (eV)  moments (μB)
0.0000                    2.34      Pr +1.90,+1.91 Tb +5.90,+5.90

Occupation-matrix control in r²SCAN+U, polymorph S51, Tb with 8 electrons: 11 of 11 starts converged (its two orbital bases give 11 distinct high-spin fillings), and the lowest 10 are listed.
  
start                                                       above lowest (eV an ion)  gap (eV)  moments (μB)
↑ z3 xz2 yz2 z(x2-y2) xyz x(x2-3y2) y(3x2-y2), ↓ x(x2-3y2)  0.0000                    2.34      Pr +1.90,+1.91 Tb +5.90,+5.90
↑ x3 y3 z3 x(y2-z2) y(z2-x2) z(x2-y2) xyz, ↓ x3             0.0000                    2.34      Pr +1.90,+1.91 Tb +5.90,+5.90
↑ x3 y3 z3 x(y2-z2) y(z2-x2) z(x2-y2) xyz, ↓ z(x2-y2)       0.0000                    2.34      Pr +1.90,+1.91 Tb +5.90,+5.90
↑ x3 y3 z3 x(y2-z2) y(z2-x2) z(x2-y2) xyz, ↓ z3             0.0010                    2.34      Pr +1.90,+1.91 Tb +5.90,+5.90
↑ z3 xz2 yz2 z(x2-y2) xyz x(x2-3y2) y(3x2-y2), ↓ yz2        0.0010                    2.34      Pr +1.90,+1.91 Tb +5.90,+5.90
↑ x3 y3 z3 x(y2-z2) y(z2-x2) z(x2-y2) xyz, ↓ y(z2-x2)       0.0010                    2.34      Pr +1.90,+1.91 Tb +5.90,+5.90
↑ x3 y3 z3 x(y2-z2) y(z2-x2) z(x2-y2) xyz, ↓ xyz            0.0010                    2.34      Pr +1.90,+1.91 Tb +5.90,+5.90
↑ z3 xz2 yz2 z(x2-y2) xyz x(x2-3y2) y(3x2-y2), ↓ xz2        0.0312                    2.34      Pr +1.90,+1.91 Tb +5.90,+5.90
↑ x3 y3 z3 x(y2-z2) y(z2-x2) z(x2-y2) xyz, ↓ x(y2-z2)       0.0314                    2.34      Pr +1.90,+1.91 Tb +5.90,+5.90
↑ z3 xz2 yz2 z(x2-y2) xyz x(x2-3y2) y(3x2-y2), ↓ y(3x2-y2)  0.0321                    2.33      Pr +1.90,+1.91 Tb +5.90,+5.90

U-ramping in r²SCAN+U, polymorph S51
share of U  E (eV)         gap (eV)
0           -119486.52487  0.451
0.1         -119483.48165  0.819
0.2         -119483.45144  1.063
0.4         -119485.6708   1.466
0.6         -119485.53837  1.767
0.8         -119485.41177  2.026
1           -119485.83591  2.289

The routes to the ground state at that U, polymorph S51. Each is named for its start, which the run is free to leave. The fillings tried have the nominal charge's count of electrons, or one within an electron of it. Where none of them beat the state that the search began with, an element's lowest filling is that state's
route                          E (eV)         gap (eV)  moments (μB)
lowest of all                  -119485.86845  2.338     Pr +1.90,+1.91 Tb +5.90,+5.90
each element's lowest filling  -119485.86823  2.321     Pr +1.90,+1.91 Tb +5.90,+5.90
Our code's search              -119485.86643  2.339     Pr -1.90,-1.91 Tb +5.90,+5.90
U-ramping                      -119485.83591  2.289     Pr +1.90,-1.91 Tb +5.90,-5.90

Unlike fillings after relaxation of the cell and atoms in r²SCAN+U+D4, polymorph S51. The spin orders are calculated on filling 3
state      atoms  volume (Å³ an atom)  space group  E (eV)         gap (eV)  moments (μB)
filling 1  36     13.133               P1           -119487.63983  2.359     Pr +1.90,+1.91 Tb +5.90,+5.91
filling 2  36     13.154               P1           -119487.61386  2.355     Pr +1.90,+1.91 Tb +5.90,+5.91
filling 3  36     13.891               P1           -119487.70019  2.408     Pr +1.90,+1.91 Tb +5.90,+5.90

The same in HSE06+D4, polymorph S51
state      E (eV)         gap (eV)  moments (μB)
filling 3  -119350.49615  4.944     Pr +1.90,+1.91 Tb +5.90,+5.90
filling 1  -119350.14476  5.015     Pr +1.90,+1.91 Tb +5.90,+5.90
filling 2  -119350.14523  5.028     Pr +1.90,+1.91 Tb +5.90,+5.91

The primitive cell to which the supercells and wavevectors below refer, and its spins, polymorph S51
a =   5.1262  -0.0002   0.0025  (Å; length 5.126)
b =   2.4565   9.8552  -0.0047  (Å; length 10.157)
c =   2.4000   1.7030   9.8985  (Å; length 10.327)
element  fractional position   moment (μB)
Pr       0.9406 0.7871 0.2667  +1.90
Pr       0.1108 0.3457 0.2707  +1.91
Tb       0.1387 0.8374 0.7833  +5.90
Tb       0.9201 0.2963 0.7619  +5.90

Collinear spin orders in r²SCAN+U, polymorph S51, with the occupation matrices held (which in tests changed such energies by up to about a third): the lowest 14 of 33, each against parallel spins in its own supercell (rows of the matrix on the primitive cell)
supercell    spins     above parallel (meV a primitive cell)  gap (eV)
100/011/002  ududdudu  -0.018                                 2.40
100/020/001  ududdudu  -0.018                                 2.40
100/020/001  udduduud  -0.015                                 2.41
100/010/001  udud      -0.013                                 2.41
100/010/002  udddduuu  -0.013                                 2.40
100/010/001  uduu      -0.009                                 2.41
101/010/002  uuuudduu  -0.007                                 2.41
101/010/002  uuuddddu  -0.007                                 2.41
100/011/002  uduududd  -0.006                                 2.40
100/010/001  uddu      -0.006                                 2.41
100/011/002  udddduuu  -0.004                                 2.40
110/020/001  uudddduu  -0.003                                 2.41
101/010/002  udududdu  -0.002                                 2.41
101/010/002  uuudddud  -0.001                                 2.41

The order that is called the lowest from here on, polymorph S51
udud in 100/010/001
It lies 0.005 meV a primitive cell above ududdudu in 100/011/002, and is taken because a near-tie goes to the earlier supercell in a fixed list, and to parallel spins.

Heisenberg fit, E = −Σ J s·s′ over pairs of unit spins within 7.0 Å, polymorph S51: 33 orders, rms energy 0.016 meV, rms miss of an order that is left out 0.005 meV
pair   distance (Å)  pairs a cell  J (meV)         error (meV)
Pr–Pr  4.35–4.35     1             -0.010          0.001
Pr–Pr  5.13–5.13     2             0.002           0.000
Pr–Pr  5.95–5.95     1             0.001           0.001
Pr–Pr  6.21–6.22     1             not determined
Pr–Pr  6.57–6.57     1             not determined
Pr–Pr  6.88–6.88     1             not determined
Pr–Tb  4.80–4.88     2             0.001           0.000
Pr–Tb  5.71–5.80     2             -0.001          0.000
Pr–Tb  5.92–5.96     2             0.001           0.000
Pr–Tb  6.28–6.33     2             0.000           0.000
Pr–Tb  6.50–6.55     2             0.000           0.000
Tb–Tb  4.49–4.49     1             0.004           0.001
Tb–Tb  5.13–5.13     2             0.003           0.000
Tb–Tb  5.93–5.98     2             -0.001          0.000
Tb–Tb  6.78–6.85     2             not determined

Our DFT code, HSE06, polymorph S51, the lowest order, run in supercell 100/010/001
Crystal: 36 atoms, lattice volume = 500.067 Å³
Magnetization: 0.0000 μB (182.0000 up, 182.0000 down)
Absolute magnetization: 16.1230 μB (∫|ρ↑−ρ↓|, with the PAW one-centre terms)
E sigma→0 (E₀):  -119347.057715 eV

Our DFT code, HSE06, polymorph S51, a rival (uuuu in 100/010/001), run in supercell 100/010/001
Crystal: 36 atoms, lattice volume = 500.067 Å³
Magnetization: 16.0000 μB (190.0000 up, 174.0000 down)
Absolute magnetization: 16.1241 μB (∫|ρ↑−ρ↓|, with the PAW one-centre terms)
E sigma→0 (E₀):  -119347.057697 eV

That rival above the lowest order, polymorph S51. It is the closest among the orders that fit one supercell with the lowest, kept their moments before the hybrid and differ from it in the fitted pairs' alignments. The hybrid's difference is rounded to a hundredth of a meV
functional  meV a primitive cell
r²SCAN+U    0.013
HSE06       0.020
other orders that lie below that rival in r²SCAN+U and weren't run in HSE06: 13, the nearest within 0.000 meV of the lowest

No Monte Carlo for polymorph S51, as the fit doesn't determine the couplings: the orders' rms energy is under a tenth of a meV
range of the orders' energies, a spin, over k_B (K): 0.175

The lowest order after its own relaxation in r²SCAN+U+D4, polymorph S51
state         atoms  volume (Å³ an atom)  space group  E (eV)         gap (eV)  moments (μB)
lowest order  36     13.891               P1           -119487.12368  2.124     Pr +1.90,+0.00 Tb +5.90,-5.90
runs in which some moments turned over or changed size, to under a third, and which so ended in another state than they started in: this one
An atom of Pr ended this relaxation with a far smaller moment than the search's lowest state has, so this is probably an excited state, and what is calculated from it is unreliable



Our DFT code, the run with spin–orbit coupling, polymorph S51. Fully relativistic potentials give this energy a zero of its own.
  R²SCAN+U gives a shell that isn't half full too little orbital moment, in an f shell by several times, so its orbital and total
  moments here are unreliable
Magnetization: |M| = 3.9736 μB,  M = (+3.9736, -0.0001, +0.0003) μB
E sigma→0 (E₀):  -119312.969275 eV
--- Hubbard shell moments (per corrected site; Tr N in electrons; μ in μ_B) ---
  shell 0 (Pr): Tr N=2.1868  μ_S=(+1.9480, -0.0006, +0.0012)  μ_L=(-0.4131, +0.0133, -0.0147)  μ=(+1.5349, +0.0128, -0.0134)
  shell 1 (Pr): Tr N=2.1887  μ_S=(+1.9541, -0.0000, -0.0010)  μ_L=(-0.4123, +0.0086, +0.0210)  μ=(+1.5418, +0.0086, +0.0201)
  shell 2 (Tb): Tr N=8.0198  μ_S=(+5.8623, +0.0003, +0.0000)  μ_L=(+0.3932, +0.0043, -0.0002)  μ=(+6.2555, +0.0046, -0.0001)
  shell 3 (Tb): Tr N=8.0191  μ_S=(-5.8631, +0.0001, -0.0001)  μ_L=(-0.4012, +0.0013, -0.0004)  μ=(-6.2643, +0.0014, -0.0005)

Our DFT code, high-frequency dielectric response in HSE06, polymorph S51
The run gave no tensor, so it sets no share of exact exchange, and the final method is HSE06+D4.

On the structure relaxed in HSE06+D4, polymorph S51 (36 atoms, P1, 14.397 Å³ an atom). The gaps are between the points of a coarse k-mesh, and so are upper limits
method and order          E (eV)         gap (eV)  net moment (μB)  moments (μB)
HSE06+D4, lowest order    -119350.54995  5.062     4.0              Pr +1.90,+1.90 Tb +5.90,-5.90
HSE06+D4, parallel spins  -119350.53846  5.062     12.0             Pr +1.90,-1.90 Tb +5.90,+5.90
runs in which some moments turned over or changed size, to under a third, and which so ended in another state than they started in: the second row

The lowest order's own cell after that relaxation, and its moments over 0.3 μB, polymorph S51. Some moments had turned over or changed size by the relaxation before it, so this isn't the order that the runs started in
a =   5.2407   0.0107   0.0112  (Å; length 5.241)
b =   2.5324   9.9340  -0.0082  (Å; length 10.252)
c =   2.4739   1.7132   9.9634  (Å; length 10.408)
element  fractional position   moment (μB)
Pr       0.9313 0.7946 0.2639  +1.90
Pr       0.1148 0.3404 0.2756  +1.90
Tb       0.1403 0.8347 0.7839  +5.90
Tb       0.9160 0.3013 0.7601  -5.90

Starting structure, polymorph S52, as r²SCAN+rVV10 relaxed it
atoms  volume (Å³ an atom)
54     15.396

Our DFT code, linear response in r²SCAN+U, polymorph S52, in a first state, with U in = Pr 4.0 eV, Tb 4.0 eV, cell repeated 1×1×1
Crystal: 54 atoms, lattice volume = 831.376 Å³
Pr (atom 42 and its equivalents): n₀ = 2.1446, χ₀ = -0.0362 eV⁻¹, χ = -0.0344 eV⁻¹, U = 1.464 eV
Pr (atom 43 and its equivalents): n₀ = 2.1434, χ₀ = -0.0360 eV⁻¹, χ = -0.0342 eV⁻¹, U = 1.458 eV
Pr (atom 44 and its equivalents): n₀ = 2.1449, χ₀ = -0.0356 eV⁻¹, χ = -0.0338 eV⁻¹, U = 1.428 eV
Tb (atom 45 and its equivalents): n₀ = 8.0093, χ₀ = -0.0136 eV⁻¹, χ = -0.0134 eV⁻¹, U = 1.153 eV
Tb (atom 46 and its equivalents): n₀ = 8.0098, χ₀ = -0.0136 eV⁻¹, χ = -0.0134 eV⁻¹, U = 1.159 eV
Tb (atom 47 and its equivalents): n₀ = 8.0089, χ₀ = -0.0136 eV⁻¹, χ = -0.0134 eV⁻¹, U = 1.177 eV

Our DFT code, linear response in r²SCAN+U, polymorph S52, in the lowest state of the search below, with U in = Pr 4.0 eV, Tb 4.0 eV, cell repeated 1×1×1
Crystal: 54 atoms, lattice volume = 831.376 Å³
Pr (atom 42 and its equivalents): n₀ = 2.1446, χ₀ = -0.0362 eV⁻¹, χ = -0.0344 eV⁻¹, U = 1.465 eV
Pr (atom 43 and its equivalents): n₀ = 2.1434, χ₀ = -0.0360 eV⁻¹, χ = -0.0342 eV⁻¹, U = 1.458 eV
Pr (atom 44 and its equivalents): n₀ = 2.1449, χ₀ = -0.0356 eV⁻¹, χ = -0.0338 eV⁻¹, U = 1.428 eV
Tb (atom 45 and its equivalents): n₀ = 8.0093, χ₀ = -0.0136 eV⁻¹, χ = -0.0134 eV⁻¹, U = 1.153 eV
Tb (atom 46 and its equivalents): n₀ = 8.0098, χ₀ = -0.0136 eV⁻¹, χ = -0.0134 eV⁻¹, U = 1.158 eV
Tb (atom 47 and its equivalents): n₀ = 8.0088, χ₀ = -0.0136 eV⁻¹, χ = -0.0134 eV⁻¹, U = 1.177 eV

U by element, polymorph S52. The U used comes from the state before the last search, as the mean over that element's sites, and the last column is how far it moves when recalculated in that search's lowest state
element  U used (eV)  from                           change (eV)
Pr       4.0          not calculated: a trial value  no usable value
Tb       4.0          not calculated: a trial value  no usable value
